# Phonons of S1 in DFT: PtPb3Cl10

Calculated with VASP (r²SCAN+rVV10) and phonopy.

## The displacements

| Run | Atom | Displacement (Å) | Energy above the undisplaced cell (meV) | Restoring force over displacement (eV/Å²) | Electronic steps |
| --- | --- | --- | --- | --- | --- |
| 1 | Cl 1 | 0.0119 0.0161 −0.0001 | 0.52 | 2.342 | 9 |
| 2 | Cl 1 | 0.0121 −0.0000 0.0159 | 1.96 | 9.295 | 10 |
| 3 | Cl 1 | 0.0049 −0.0126 −0.0147 | 0.83 | 4.343 | 10 |
| 4 | Cl 4 | 0.0119 0.0161 −0.0001 | 0.94 | 5.265 | 10 |
| 5 | Cl 4 | 0.0121 −0.0000 0.0159 | 0.83 | 2.996 | 10 |
| 6 | Cl 4 | 0.0049 −0.0126 −0.0147 | 0.71 | 6.447 | 9 |
| 7 | Cl 7 | 0.0119 0.0161 −0.0001 | 0.20 | 1.391 | 10 |
| 8 | Cl 7 | 0.0121 −0.0000 0.0159 | 0.57 | 3.325 | 10 |
| 9 | Cl 7 | 0.0049 −0.0126 −0.0147 | 0.73 | 3.792 | 10 |
| 10 | Cl 13 | 0.0119 0.0161 −0.0001 | 2.86 | 10.378 | 10 |
| 11 | Cl 13 | 0.0121 −0.0000 0.0159 | 0.96 | 4.771 | 10 |
| 12 | Cl 13 | 0.0049 −0.0126 −0.0147 | 1.71 | 8.605 | 10 |
| 13 | Cl 16 | 0.0119 0.0161 −0.0001 | 1.26 | 9.471 | 10 |
| 14 | Cl 16 | 0.0121 −0.0000 0.0159 | 0.72 | 4.328 | 10 |
| 15 | Cl 16 | 0.0049 −0.0126 −0.0147 | 1.72 | 8.972 | 10 |
| 16 | Cl 19 | 0.0119 0.0161 −0.0001 | 0.45 | 2.271 | 10 |
| 17 | Cl 19 | 0.0121 −0.0000 0.0159 | 2.32 | 10.206 | 10 |
| 18 | Cl 19 | 0.0049 −0.0126 −0.0147 | 0.82 | 4.234 | 10 |
| 19 | Cl 22 | 0.0119 0.0161 −0.0001 | 0.99 | 5.241 | 9 |
| 20 | Cl 22 | 0.0121 −0.0000 0.0159 | 0.75 | 3.259 | 10 |
| 21 | Cl 22 | 0.0049 −0.0126 −0.0147 | 0.75 | 6.590 | 10 |
| 22 | Cl 31 | 0.0119 0.0161 −0.0001 | 0.59 | 3.929 | 9 |
| 23 | Cl 31 | 0.0121 −0.0000 0.0159 | 0.40 | 3.253 | 10 |
| 24 | Cl 31 | 0.0049 −0.0126 −0.0147 | 0.64 | 1.866 | 9 |
| 25 | Cl 34 | 0.0119 0.0161 −0.0001 | 0.56 | 3.110 | 10 |
| 26 | Cl 34 | 0.0121 −0.0000 0.0159 | 0.73 | 3.707 | 10 |
| 27 | Cl 34 | 0.0049 −0.0126 −0.0147 | 0.71 | 3.111 | 10 |
| 28 | Cl 43 | 0.0119 0.0161 −0.0001 | 0.75 | 3.833 | 10 |
| 29 | Cl 43 | 0.0121 −0.0000 0.0159 | 0.78 | 2.679 | 9 |
| 30 | Cl 43 | 0.0049 −0.0126 −0.0147 | 0.50 | 2.287 | 10 |
| 31 | Pt 61 | 0.0119 0.0161 −0.0001 | 5.43 | 27.151 | 10 |
| 32 | Pt 61 | 0.0121 −0.0000 0.0159 | 5.29 | 26.435 | 10 |
| 33 | Pt 61 | 0.0049 −0.0126 −0.0147 | 5.31 | 26.559 | 10 |
| 34 | Pt 64 | 0.0119 0.0161 −0.0001 | 5.32 | 26.592 | 10 |
| 35 | Pt 64 | 0.0121 −0.0000 0.0159 | 5.25 | 26.251 | 10 |
| 36 | Pt 64 | 0.0049 −0.0126 −0.0147 | 5.23 | 26.141 | 10 |
| 37 | Pb 67 | 0.0119 0.0161 −0.0001 | 0.85 | 3.013 | 9 |
| 38 | Pb 67 | 0.0121 −0.0000 0.0159 | 0.56 | 2.492 | 10 |
| 39 | Pb 67 | 0.0049 −0.0126 −0.0147 | 0.58 | 3.261 | 10 |
| 40 | Pb 70 | 0.0119 0.0161 −0.0001 | 0.82 | 3.792 | 9 |
| 41 | Pb 70 | 0.0121 −0.0000 0.0159 | 0.73 | 3.410 | 10 |
| 42 | Pb 70 | 0.0049 −0.0126 −0.0147 | 0.53 | 3.490 | 9 |
| 43 | Pb 73 | 0.0119 0.0161 −0.0001 | 0.73 | 3.862 | 10 |
| 44 | Pb 73 | 0.0121 −0.0000 0.0159 | 0.77 | 4.082 | 10 |
| 45 | Pb 73 | 0.0049 −0.0126 −0.0147 | 0.99 | 4.647 | 10 |
| 46 | Cl 1 | −0.0119 −0.0161 0.0001 | 0.42 | 2.352 | 10 |
| 47 | Cl 1 | −0.0121 0.0000 −0.0159 | 1.88 | 9.920 | 10 |
| 48 | Cl 1 | −0.0049 0.0126 0.0147 | 0.89 | 4.227 | 10 |
| 49 | Cl 4 | −0.0119 −0.0161 0.0001 | 1.16 | 5.210 | 10 |
| 50 | Cl 4 | −0.0121 0.0000 −0.0159 | 0.38 | 3.045 | 10 |
| 51 | Cl 4 | −0.0049 0.0126 0.0147 | 1.81 | 6.147 | 10 |
| 52 | Cl 7 | −0.0119 −0.0161 0.0001 | 0.38 | 1.471 | 9 |
| 53 | Cl 7 | −0.0121 0.0000 −0.0159 | 0.76 | 3.245 | 10 |
| 54 | Cl 7 | −0.0049 0.0126 0.0147 | 0.81 | 3.882 | 10 |
| 55 | Cl 13 | −0.0119 −0.0161 0.0001 | 1.15 | 9.643 | 10 |
| 56 | Cl 13 | −0.0121 0.0000 −0.0159 | 0.92 | 4.624 | 9 |
| 57 | Cl 13 | −0.0049 0.0126 0.0147 | 1.85 | 9.158 | 9 |
| 58 | Cl 16 | −0.0119 −0.0161 0.0001 | 2.68 | 10.191 | 10 |
| 59 | Cl 16 | −0.0121 0.0000 −0.0159 | 1.03 | 4.361 | 10 |
| 60 | Cl 16 | −0.0049 0.0126 0.0147 | 1.78 | 8.453 | 10 |
| 61 | Cl 19 | −0.0119 −0.0161 0.0001 | 0.46 | 2.286 | 10 |
| 62 | Cl 19 | −0.0121 0.0000 −0.0159 | 1.92 | 10.960 | 10 |
| 63 | Cl 19 | −0.0049 0.0126 0.0147 | 0.86 | 4.223 | 10 |
| 64 | Cl 22 | −0.0119 −0.0161 0.0001 | 1.10 | 5.169 | 10 |
| 65 | Cl 22 | −0.0121 0.0000 −0.0159 | 0.56 | 3.297 | 10 |
| 66 | Cl 22 | −0.0049 0.0126 0.0147 | 1.84 | 6.362 | 10 |
| 67 | Cl 31 | −0.0119 −0.0161 0.0001 | 0.95 | 3.734 | 10 |
| 68 | Cl 31 | −0.0121 0.0000 −0.0159 | 0.88 | 3.095 | 9 |
| 69 | Cl 31 | −0.0049 0.0126 0.0147 | 0.10 | 1.828 | 10 |
| 70 | Cl 34 | −0.0119 −0.0161 0.0001 | 0.66 | 2.988 | 10 |
| 71 | Cl 34 | −0.0121 0.0000 −0.0159 | 0.73 | 3.528 | 10 |
| 72 | Cl 34 | −0.0049 0.0126 0.0147 | 0.55 | 3.202 | 10 |
| 73 | Cl 43 | −0.0119 −0.0161 0.0001 | 0.81 | 3.979 | 10 |
| 74 | Cl 43 | −0.0121 0.0000 −0.0159 | 0.27 | 2.547 | 10 |
| 75 | Cl 43 | −0.0049 0.0126 0.0147 | 0.41 | 2.354 | 10 |
| 76 | Pb 67 | −0.0119 −0.0161 0.0001 | 0.38 | 3.117 | 9 |
| 77 | Pb 67 | −0.0121 0.0000 −0.0159 | 0.43 | 2.455 | 10 |
| 78 | Pb 67 | −0.0049 0.0126 0.0147 | 0.72 | 3.249 | 10 |
| 79 | Pb 70 | −0.0119 −0.0161 0.0001 | 0.68 | 3.663 | 10 |
| 80 | Pb 70 | −0.0121 0.0000 −0.0159 | 0.66 | 3.492 | 10 |
| 81 | Pb 70 | −0.0049 0.0126 0.0147 | 0.86 | 3.433 | 10 |
| 82 | Pb 73 | −0.0119 −0.0161 0.0001 | 0.87 | 4.133 | 9 |
| 83 | Pb 73 | −0.0121 0.0000 −0.0159 | 0.86 | 4.070 | 10 |
| 84 | Pb 73 | −0.0049 0.0126 0.0147 | 0.90 | 4.780 | 9 |
| 85 | Pt 61 | −0.0119 −0.0161 0.0001 | 5.43 | 27.147 | 9 |
| 86 | Pt 61 | −0.0121 0.0000 −0.0159 | 5.29 | 26.439 | 10 |
| 87 | Pt 61 | −0.0049 0.0126 0.0147 | 5.31 | 26.559 | 10 |
| 88 | Pt 64 | −0.0119 −0.0161 0.0001 | 5.32 | 26.594 | 10 |
| 89 | Pt 64 | −0.0121 0.0000 −0.0159 | 5.25 | 26.252 | 9 |
| 90 | Pt 64 | −0.0049 0.0126 0.0147 | 5.23 | 26.139 | 10 |

## The run that the report quotes

```
DAV:   4    -0.174842693724E+04   -0.49416E-02   -0.19849E-02  1320   0.504E-01    0.549E-01
DAV:   5    -0.174842797898E+04   -0.10417E-02   -0.80888E-03  1472   0.226E-01    0.412E-01
DAV:   6    -0.174842791619E+04    0.62793E-04   -0.52098E-04  1544   0.846E-02    0.375E-01
DAV:   7    -0.174842794736E+04   -0.31171E-04   -0.28461E-04  1448   0.522E-02    0.160E-01
DAV:   8    -0.174842793952E+04    0.78349E-05   -0.60296E-05  1272   0.292E-02    0.443E-02
DAV:   9    -0.174842793471E+04    0.48115E-05   -0.18475E-05  1080   0.161E-02    0.503E-02
DAV:  10    -0.174842793556E+04   -0.84846E-06   -0.32125E-06   576   0.132E-02
   1 F= -.17484279E+04 E0= -.17484279E+04  d E =-.695747E-49
```

```
  FREE ENERGIE OF THE ION-ELECTRON SYSTEM (eV)
  ---------------------------------------------------
  free  energy   TOTEN  =     -1748.42793556 eV

  energy  without entropy=    -1748.42793556  energy(sigma->0) =    -1748.42793556
 POSITION                                       TOTAL-FORCE (eV/Angst)
 -----------------------------------------------------------------------------------
      9.91173     -1.21567     -4.10674        -0.002980     -0.001747     -0.002219
     12.71330      8.62903      7.38534        -0.003558     -0.001267     -0.002725
      3.30966     -1.21348     -4.09699        -0.003578     -0.001561     -0.002312
     14.57462     -0.06345      1.28826         0.017138     -0.006539     -0.026777
      1.37047     -0.05907      1.30775         0.090891      0.033527     -0.063141
      7.97255     -0.06126      1.29801         0.016684     -0.006121     -0.027053
      6.92296      3.08130      2.98811         0.007592     -0.000224     -0.001238
     13.52503      3.07911      2.97836         0.008406      0.000215      0.000934
      4.12140     -6.76339     -8.50397         0.008162      0.001523      0.000867
      6.28119     -3.08569     -3.00761        -0.008391      0.000823     -0.000268
     12.88327     -3.08788     -3.01735        -0.008486     -0.000380     -0.000084
     15.68483      6.75682      8.47473        -0.009345     -0.000977     -0.002397
      8.14077     -1.97708     -6.74814        -0.024263     -0.033709      0.017237
     10.94233      7.86762      4.74394        -0.023730     -0.033416      0.016103
     10.27003     -2.00610      4.76779        -0.024127     -0.033399      0.017333
      3.85562      2.08639      0.85866         0.079881      0.168901      0.036884
     10.45770      2.08420      0.84892         0.028435      0.021278     -0.011367
     17.05977      2.08201      0.83917         0.028709      0.021420     -0.011420
      9.00289     -1.05388     -9.87454        -0.008951      0.006553     -0.007905
      4.53008     -1.08071      1.65114         0.011859      0.043660     -0.015740
     11.13215     -1.08290      1.64139        -0.008007      0.005958     -0.008732
     13.47750      0.03213     -4.52178         0.019501     -0.011308     -0.020883
      9.00468      0.00531      7.00389         0.020315     -0.010595     -0.019578
      6.87542      0.03433     -4.51204         0.018194     -0.011216     -0.020741
      7.09293     -8.63560     -7.41458         0.002264      0.001897      0.002519
      9.89449      1.20909      4.07750         0.002337      0.002219      0.001843
     16.49657      1.20690      4.06775         0.002907      0.001690      0.002412
     18.43576      0.05249     -1.33700        -0.018203      0.006658      0.026669
      5.23161      0.05687     -1.31750         0.060251      0.045802     -0.012434
     11.83368      0.05468     -1.32725        -0.017541      0.006204      0.026876
     12.10733     -6.63740     -2.86034         0.002832      0.010098      0.010845
      6.17755      3.23851     -2.87444         0.001929      0.008974      0.013633
     12.77963      3.23632     -2.88419         0.003586      0.010079      0.011953
      5.31131      5.13373      0.43396        -0.004953     -0.000036      0.002221
     11.91338      5.13154      0.42421        -0.000925      0.004589      0.002499
     11.24108     -4.74218      0.44806        -0.002158      0.005101      0.001196
      9.34853     -2.09078     -0.87816        -0.028292     -0.021517      0.011157
     15.95061     -2.09297     -0.88791        -0.028732     -0.021550      0.011345
      2.74645     -2.08858     -0.86841         0.019137      0.111417      0.053129
      8.86390     -7.87420     -4.77318         0.024267      0.033523     -0.017292
     11.66546      1.97050      6.71890         0.024748      0.033544     -0.018745
      9.53620      1.99952     -4.79703         0.024197      0.033115     -0.017474
      6.85114     -5.13096     -6.05543        -0.009916      0.008846     -0.008254
      9.65271      4.71374      5.43665        -0.010137      0.008664     -0.008027
     16.25478      4.71155      5.42690        -0.010293      0.008614     -0.008557
     13.62867     -3.24509      2.84520        -0.003159     -0.009799     -0.012297
      7.69890      6.63082      2.83110        -0.004922     -0.010982     -0.010405
      7.02660     -3.24289      2.85495        -0.003781     -0.010042     -0.013368
      7.89285     -5.13812     -0.45345         0.002344     -0.004363     -0.001209
     14.49492     -5.14031     -0.46320         0.003352     -0.004641      0.000016
      8.56515      4.73560     -0.47730        -0.000646     -0.009687     -0.000206
     10.15352     -4.72031     -5.46589         0.009856     -0.008866      0.007898
     12.95508      5.12438      6.02619         0.010074     -0.009002      0.008249
      3.55145     -4.71812     -5.45614         0.010290     -0.008805      0.007977
     10.80154     -0.01188     -7.03313        -0.021398      0.011329      0.021421
      6.32873     -0.03871      4.49254        -0.019155      0.011943      0.022568
     12.93080     -0.04090      4.48279        -0.019881      0.011234      0.021056
     15.27615      1.07413     -1.68038         0.007602     -0.005565      0.008296
     10.80334      1.04730      9.84530         0.027893      0.031710      0.001715
      8.67408      1.07632     -1.67063         0.006973     -0.005058      0.009004
      3.31290      0.01500     -0.00493        -0.315893     -0.441764     -0.004160
      9.90311     -0.00329     -0.01462         0.001050      0.000116      0.000332
     16.50519     -0.00548     -0.02437         0.001087      0.000073      0.000367
      4.36567     -0.01561      5.75309         0.001855     -0.000274     -0.000052
     10.96774     -0.01780      5.74334         0.001881     -0.000284     -0.000047
      8.83848      0.01122     -5.77258         0.002736      0.000075     -0.000339
     13.12892     -2.56234      0.01295        -0.007077     -0.009005      0.001785
      7.19915      7.31357     -0.00115         0.011260     -0.000087     -0.002778
      6.52685     -2.56014      0.02270        -0.009485     -0.015437      0.004808
      5.02723     -7.31285     -5.82987         0.002615     -0.006369     -0.005461
      7.82879      2.53185      5.66221         0.003913     -0.006856     -0.004420
     14.43086      2.52965      5.65246         0.003328     -0.006020     -0.006371
      7.85245     -5.28477     -3.25231         0.000755      0.001964      0.002559
     10.65401      4.55992      8.23977         0.000377      0.001048      0.001566
      8.52475      4.58894     -3.27616         0.002877      0.006266      0.004195
      9.15222     -4.56650     -8.26901         0.001710      0.001225     -0.000679
     11.95378      5.27820      3.22307        -0.000728     -0.003930     -0.003141
     11.28148     -4.59552      3.24692        -0.000545     -0.002955     -0.002093
     11.97744     -2.53842     -5.69145        -0.003661      0.006765      0.004489
     14.77900      7.30627      5.80063        -0.003109      0.005908      0.006550
      5.37537     -2.53623     -5.68170        -0.004416      0.006421      0.005430
     12.60708     -7.32015     -0.02809         0.004413      0.004116      0.001718
      6.67730      2.55576     -0.04219         0.025145      0.019753     -0.005820
     13.27938      2.55357     -0.05194         0.006816      0.010512     -0.001443
 -----------------------------------------------------------------------------------
    total drift:                               -0.000178     -0.000139      0.000082
```

## Frequencies at the wave vectors that the supercell holds, in THz

(0.333, −0.333, −0.333): 0.68 0.80 0.86 0.92 0.96 1.05 1.05 1.10 1.13 1.29 1.35 1.40 1.42 1.50 1.59 1.70 1.74 1.79 1.86 1.93 1.93 2.00 2.06 2.13 2.16 2.18 2.26 2.46 2.81 2.98 3.12 3.13 3.24 3.45 3.52 3.76 3.79 3.89 3.98 4.07 4.13 4.27 4.35 4.43 4.49 4.64 4.67 4.76 4.80 4.90 4.93 5.09 5.14 5.22 5.24 5.26 5.36 5.39 5.48 5.53 5.59 5.63 5.71 5.76 5.83 6.04 6.10 6.26 6.35 6.48 6.65 6.67 9.33 9.39 9.53 9.54 9.57 9.71 9.73 9.82 9.90 9.93 10.18 10.20

Further known sources of error: the phonons' missing dipole–dipole term.
